# A set of vacancies for F1-1: AcV9Sn2

Its self-consistent runs, the preliminary ones and those for corrections included. Energies and band edges depend on the cutoff and k-points, and different programs and functionals share no zero
| Program | Functional | Cutoff (eV) | Cell | Å³/atom | k-points | Energy (eV) | Pressure (GPa) | Largest force (eV/Å) |
| --- | --- | --- | --- | --- | --- | --- | --- | --- |
| Our DFT code | r2scan+rvv10 (spin) | 500 | Ac2V18Sn4 | 18.056 | 6 | −108723.34273 | −0.248 | 0.1240 |
| Our DFT code | r2scan+rvv10 (spin) | 500 | Ac2V18Sn4 | 18.022 | 19 | −108723.33252 | 0.007 | 0.0016 |
| Our DFT code | r2scan+rvv10 (spin) | 500 | Ac2V18Sn4 | 18.022 | 32 | −108723.33419 | 0.001 | 0.0077 |
| Our DFT code | r2scan+rvv10 (spin) | 500 | Ac7V72Sn16 | 18.212 | 3 | −418850.22405 | −0.498 | 0.0108 |
| Our DFT code | r2scan+rvv10 (spin) | 500 | Ac2V18Sn4 | 18.022 | 61 | −108723.33006 | −0.021 | 0.0251 |
| Our DFT code | r2scan+rvv10 (spin) | 500 | Ac2V18Sn4 | 18.022 | 32 | −108723.33419 |  |  |
| Our DFT code | r2scan+rvv10 (spin) | 500 | Ac2V18Sn4 | 18.022 | 7 | −108723.32485 | 0.014 | 0.0395 |
| Our DFT code | r2scan+rvv10 (spin) | 500 | Ac7V72Sn16 | 18.212 | 19 | −418850.21546 | −0.544 | 0.0317 |
| Our DFT code | r2scan+rvv10 (spin) | 500 | Ac8V72Sn16 | 18.022 | 3 | −434893.29791 | −0.011 | 0.0062 |
| Our DFT code | r2scan+rvv10 (spin) | 500 | Ac8V71Sn16 | 18.212 | 3 | −431975.42731 | −0.352 | 0.0105 |
| Our DFT code | r2scan+rvv10 (spin) | 500 | Ac8V71Sn16 | 18.212 | 3 | −431975.20198 |  | 0.1366 |
| Our DFT code | r2scan+rvv10 (spin) | 500 | Ac8V71Sn16 | 18.212 | 3 | −431975.42735 | −0.352 | 0.0105 |
| Our DFT code | r2scan+rvv10 (spin) | 500 | Ac8V71Sn16 | 18.212 | 3 | −431975.08410 | −0.198 | 0.0133 |
| Our DFT code | r2scan+rvv10 (spin) | 500 | Ac8V71Sn16 | 18.212 | 19 | −431975.44177 | −0.372 | 0.0275 |
| Our DFT code | r2scan+rvv10 (spin) | 500 | Ac8V72Sn16 | 18.022 | 3 | −434893.29788 | −0.012 | 0.0102 |
| Our DFT code | r2scan+rvv10 (spin) | 500 | Ac8V72Sn15 | 18.212 | 3 | −428852.52671 |  | 0.9628 |
| Our DFT code | r2scan+rvv10 (spin) | 500 | Ac8V72Sn15 | 18.212 | 3 | −428853.45226 | −0.762 | 0.0129 |
| Our DFT code | r2scan+rvv10 (spin) | 500 | Ac8V72Sn15 | 18.212 | 19 | −428853.48076 | −0.807 | 0.0296 |
| Our DFT code | r2scan+rvv10 (spin) | 500 | Ac8V72Sn16 | 18.022 | 3 | −434893.29791 | −0.013 | 0.0026 |
